# A search for the first reaction for S1: EuAs3W3O18

Its self-consistent runs, the preliminary ones and those for corrections included. Energies and band edges depend on the program, functional, cutoff and k-points
| Program | Functional | Cutoff (eV) | Cell | Å³/atom | k-points | Energy (eV) | Pressure (GPa) | Largest force (eV/Å) |
| --- | --- | --- | --- | --- | --- | --- | --- | --- |
| VASP | r2scan+rvv10 (spin) | 500 | As8O20 | 12.287 | 9 | −264.60249 |  | 0.0824 |
| VASP | r2scan+rvv10 | 600 | As8O20 | 12.138 | 6 | −264.63258 | −0.054 | 0.0322 |
| VASP | r2scan+rvv10 | 600 | As8O20 | 12.138 | 18 | −264.64078 | −0.042 | 0.0330 |
| VASP | r2scan+rvv10 (spin) | 500 | W8O24 | 13.453 | 10 | −637.95511 |  | 0.4422 |
| VASP | r2scan+rvv10 | 600 | W8O24 | 12.775 | 6 | −638.16603 | −0.126 | 0.0266 |
| VASP | r2scan+rvv10 | 600 | W8O24 | 12.775 | 26 | −638.22359 | −0.136 | 0.0667 |
| VASP | r2scan+rvv10 (spin) | 500 | Eu2As2O8 | 12.292 | 8 | −181.08066 |  | 0.1109 |
| VASP | r2scan+rvv10 (spin) | 600 | Eu2As2O8 | 12.089 | 8 | −181.11244 | 0.037 | 0.0014 |
| VASP | r2scan+rvv10 (spin) | 600 | Eu2As2O8 | 12.089 | 36 | −181.11246 | −0.032 | 0.0011 |
| VASP | r2scan+rvv10 (spin) | 500 | Eu2As2O8 | 12.089 | 14 | −181.10155 |  | 0.0090 |
| VASP | r2scan+rvv10 (spin) | 500 | Eu2As2O8 | 12.089 | 14 | −181.10125 |  | 0.0091 |
| VASP | r2scan+rvv10 (spin) | 500 | Eu4As4O16 | 12.089 | 20 | −362.19256 |  | 0.0224 |
| VASP | r2scan+rvv10 (spin) | 500 | Eu2As2O8 | 12.089 | 16 | −181.10301 |  | 0.0089 |
| VASP | r2scan+rvv10 (spin) | 600 | Eu2As2O8 | 12.089 | 26 | −181.11252 | −0.092 | 0.0041 |
| VASP | r2scan+rvv10 (spin) | 500 | Mg4O8 | 9.434 | 8 | −85.56784 |  | 0.1088 |
| VASP | r2scan+rvv10 | 600 | Mg4O8 | 9.289 | 6 | −85.58660 | 0.085 | 0.0065 |
| VASP | r2scan+rvv10 | 600 | Mg4O8 | 9.289 | 22 | −85.58614 | 0.089 | 0.0067 |
| VASP | r2scan+rvv10 (spin) | 500 | Mg1O1 | 9.263 | 16 | −15.89598 |  | 0.0000 |
| VASP | r2scan+rvv10 | 600 | Mg1O1 | 9.173 | 16 | −15.89379 | 0.041 | 0.0000 |
| VASP | r2scan+rvv10 | 600 | Mg1O1 | 9.173 | 47 | −15.89402 | 0.042 | 0.0000 |
| VASP | r2scan+rvv10 (spin) | 500 | Mg12O12 | 9.341 | 7 | −189.66485 |  | 0.0317 |
| VASP | r2scan+rvv10 | 600 | Mg12O12 | 9.227 | 6 | −189.64492 | 0.024 | 0.0032 |
| VASP | r2scan+rvv10 | 600 | Mg12O12 | 9.227 | 14 | −189.64770 | 0.016 | 0.0028 |
| VASP | r2scan+rvv10 (spin) | 500 | Mg8O8 | 9.372 | 8 | −126.07959 |  | 0.0653 |
| VASP | r2scan+rvv10 | 600 | Mg8O8 | 9.251 | 8 | −126.07333 | 0.035 | 0.0068 |
| VASP | r2scan+rvv10 | 600 | Mg8O8 | 9.251 | 21 | −126.07379 | 0.041 | 0.0067 |
| VASP | r2scan+rvv10 (spin) | 500 | Mg1As2O6 | 10.004 | 13 | −83.74106 |  | 0.0653 |
| VASP | r2scan+rvv10 | 600 | Mg1As2O6 | 9.855 | 13 | −83.75743 | −0.019 | 0.0128 |
| VASP | r2scan+rvv10 | 600 | Mg1As2O6 | 9.855 | 44 | −83.75799 | −0.015 | 0.0131 |
| VASP | r2scan+rvv10 (spin) | 500 | Mg2W2O8 | 10.961 | 15 | −192.89543 |  | 0.1860 |
| VASP | r2scan+rvv10 | 600 | Mg2W2O8 | 10.800 | 14 | −192.92784 | −0.065 | 0.0278 |
| VASP | r2scan+rvv10 | 600 | Mg2W2O8 | 10.800 | 52 | −192.92811 | −0.043 | 0.0282 |
